# Excerpts of the magnetic runs: Yb4Pb3Se3N12 (part 3 of 3)

These runs are our DFT code's, and start from VASP's structure. Unless another functional is named they are based on r²SCAN, with a Hubbard U where the polymorph has one.

The nominal charges in Yb4Pb3Se3N12 are Yb +3, Pb +4, Se +4 and N -3.

Classical Monte Carlo on the fitted couplings, without anisotropy, polymorph S17. Those that aren't determined keep the damped fit's own values. The order parameter m is the root of the spins' share in their strongest wavevector, and the other columns are the largest cell's. χ is from the net moment's mean square with nothing subtracted, so in a cell with a net moment it grows with the cell
T (K)   m, 640 spins  m, 1344 spins  m, 2560 spins  C (k_B a spin)  χ (μB/T a spin)  net moment / saturation  wavevector
0.0897  0.715         0.776          0.828          0.99            0.038            0.002                    0 0 0
0.119   0.797         0.708          0.754          0.80            0.0377           0.003                    0 0 0
0.158   0.753         0.866          0.805          0.93            0.041            0.003                    0 0 0
0.21    0.708         0.721          0.824          0.82            0.0403           0.004                    0 0 0
0.278   0.699         0.653          0.626          1.00            0.0418           0.004                    0 0 0
0.369   0.630         0.644          0.657          1.26            0.0404           0.005                    0 0 0.5
0.49    0.522         0.482          0.450          1.51            0.0473           0.006                    0 0 0.5
0.651   0.304         0.241          0.180          1.34            0.0488           0.007                    0 0.062 0
0.864   0.213         0.162          0.124          0.81            0.0543           0.008                    0 0.062 0
1.15    0.181         0.133          0.101          0.37            0.0454           0.009                    0 0.062 0.5

Peaks in that Monte Carlo, polymorph S17
spins  peak of m's variance (K)  maximum of smoothed C (K)  its height (k_B a spin)
640    0.19                      0.565                      1.71
1344   0.49                      0.565                      1.56
2560   0.29                      0.565                      1.63
peak of m's variance for 8 sets of couplings drawn from the fit's errors, each cooled through half as many temperatures, 640 spins (K): 0.36, 0.11, 0.19, 0.23, 0.22, 0.23, 0.15, 0.11
their standard deviation (K): 0.08
m at the lowest temperature (0.0587 K), from the smallest cell to the largest: 0.794, 0.842, 0.905
the largest cell's strongest wavevector at the 23 temperatures below the peak: 0 0 0 at 19; 0 0 0.5 at 4
its highest m there: 0.905
changes of that wavevector where m > 0.7: 0.06–0.07 K, [0.0, 0.0, 0.5] to [0.0, 0.0, 0.0]; 0.12–0.13 K, [0.0, 0.0, 0.0] to [0.0, 0.0, 0.5]; 0.13–0.15 K, [0.0, 0.0, 0.5] to [0.0, 0.0, 0.0]
m stays large well above the peak of its variance, so that peak may lie below the temperature at which the order is lost

The lowest order after its own relaxation in r²SCAN+U+D4, polymorph S17
state         atoms  volume (Å³ an atom)  space group  E (eV)         gap (eV)  moments (μB)
lowest order  22     21.673               P1           -112052.33671  0.715     Yb +0.98,-0.98,-0.98,+0.98



Our DFT code, the run with spin–orbit coupling, polymorph S17. Fully relativistic potentials give this energy a zero of its own.
  R²SCAN+U gives a shell that isn't half full too little orbital moment, in an f shell by several times, so its orbital and total
  moments here are unreliable
Magnetization: |M| = 1.8297 μB,  M = (-1.8297, -0.0002, -0.0002) μB
E sigma→0 (E₀):  -111844.693882 eV
--- Hubbard shell moments (per corrected site; Tr N in electrons; μ in μ_B) ---
  shell 0 (Yb): Tr N=12.9931  μ_S=(-0.8853, -0.0002, -0.0003)  μ_L=(-0.5858, -0.0037, -0.0010)  μ=(-1.4711, -0.0039, -0.0012)
  shell 1 (Yb): Tr N=12.9943  μ_S=(-0.8859, +0.0000, +0.0000)  μ_L=(-0.5981, +0.0002, +0.0001)  μ=(-1.4840, +0.0002, +0.0001)
  shell 2 (Yb): Tr N=12.9946  μ_S=(-0.8861, -0.0000, +0.0000)  μ_L=(-0.6226, -0.0003, +0.0000)  μ=(-1.5087, -0.0004, +0.0000)
  shell 3 (Yb): Tr N=12.9961  μ_S=(+0.8848, -0.0001, +0.0000)  μ_L=(+0.6065, -0.0004, -0.0000)  μ=(+1.4913, -0.0005, -0.0000)

Our DFT code, high-frequency dielectric response in HSE06, polymorph S17
The run gave no tensor, so it sets no share of exact exchange, and the final method is HSE06+D4.


The lowest order's own cell after that relaxation, and its moments over 0.3 μB, polymorph S17
a =   3.8602   0.0002   0.0072  (Å; length 3.860)
b =  -0.0008   4.6676  -0.1758  (Å; length 4.671)
c =  -0.0706  -1.3323  26.4652  (Å; length 26.499)
element  fractional position   moment (μB)
Yb       0.2182 0.5719 0.8586  +0.98
Yb       0.7199 0.7093 0.1418  -0.98
Yb       0.7185 0.0946 0.9037  -0.98
Yb       0.2197 0.1874 0.0981  +0.98

Starting structure, polymorph S21, from a relaxation in r²SCAN+rVV10 that didn't meet its tolerances
atoms  volume (Å³ an atom)
44     21.877

Our DFT code, linear response in r²SCAN+U, polymorph S21, in a first state, with U in = Yb 4.0 eV, cell repeated 2×1×1
Crystal: 88 atoms, lattice volume = 1925.183 Å³
The response gave no U.

Mean energy of the shell's filled levels (eV), polymorph S21, and the U at which r²SCAN+U meets HSE06: U in + (HSE06 − at U in) / (at U in + 1 − at U in)
element  measured from                      HSE06  at U in  at U in + 1  U (eV)
Yb       the mean of the filled N p levels  0.155  0.207    -0.454       4.08

Our DFT code, linear response in r²SCAN+U, polymorph S21, in the lowest state of the search below, with U in = Yb 4.08 eV, cell repeated 2×1×1
Crystal: 88 atoms, lattice volume = 1925.183 Å³
The response gave no U.

Mean energy of the shell's filled levels (eV), polymorph S21, and the U at which r²SCAN+U meets HSE06: U in + (HSE06 − at U in) / (at U in + 1 − at U in)
element  measured from                      HSE06  at U in  at U in + 1  U (eV)
Yb       the mean of the filled N p levels  0.156  0.194    -0.504       4.13

U by element, polymorph S21. The U used comes from the state before the last search, as the mean over that element's sites, and the last column is how far it moves when recalculated in that search's lowest state
element  U used (eV)  from              change (eV)
Yb       4.08         matched to HSE06  0.05

Occupation-matrix control in r²SCAN+U, polymorph S21, Yb with 13 electrons: 11 of 11 starts converged (its two orbital bases give 11 distinct high-spin fillings), and the lowest 10 are listed. Heights are counted from the state that the search began with, which lies below them all.
  
start                                                                                     above lowest (eV an ion)  gap (eV)  moments (μB)
↑ x3 y3 z3 x(y2-z2) y(z2-x2) z(x2-y2) xyz, ↓ y3 z3 x(y2-z2) y(z2-x2) z(x2-y2) xyz         0.0005                    0.14      Yb |m| 0.96 to 0.97
↑ z3 xz2 yz2 z(x2-y2) xyz x(x2-3y2) y(3x2-y2), ↓ z3 xz2 yz2 z(x2-y2) xyz x(x2-3y2)        0.0007                    0.14      Yb |m| 0.96 to 0.97
↑ x3 y3 z3 x(y2-z2) y(z2-x2) z(x2-y2) xyz, ↓ x3 z3 x(y2-z2) y(z2-x2) z(x2-y2) xyz         0.0008                    0.14      Yb |m| 0.96 to 0.97
↑ z3 xz2 yz2 z(x2-y2) xyz x(x2-3y2) y(3x2-y2), ↓ z3 xz2 yz2 z(x2-y2) xyz y(3x2-y2)        0.0012                    0.14      Yb |m| 0.96 to 0.97
↑ z3 xz2 yz2 z(x2-y2) xyz x(x2-3y2) y(3x2-y2), ↓ z3 xz2 z(x2-y2) xyz x(x2-3y2) y(3x2-y2)  0.0627                    0.09      Yb |m| 0.95 to 0.99
↑ z3 xz2 yz2 z(x2-y2) xyz x(x2-3y2) y(3x2-y2), ↓ z3 yz2 z(x2-y2) xyz x(x2-3y2) y(3x2-y2)  0.0629                    0.10      Yb |m| 0.96 to 0.99
↑ x3 y3 z3 x(y2-z2) y(z2-x2) z(x2-y2) xyz, ↓ x3 y3 z3 x(y2-z2) z(x2-y2) xyz               0.0632                    0.09      Yb |m| 0.96 to 0.99
↑ x3 y3 z3 x(y2-z2) y(z2-x2) z(x2-y2) xyz, ↓ x3 y3 z3 y(z2-x2) z(x2-y2) xyz               0.0635                    0.09      Yb |m| 0.96 to 0.99
↑ x3 y3 z3 x(y2-z2) y(z2-x2) z(x2-y2) xyz, ↓ x3 y3 x(y2-z2) y(z2-x2) z(x2-y2) xyz         0.0723                    0.10      Yb |m| 0.94 to 0.97
↑ x3 y3 z3 x(y2-z2) y(z2-x2) z(x2-y2) xyz, ↓ x3 y3 z3 x(y2-z2) y(z2-x2) xyz               0.0944                    0.06      Yb |m| 0.95 to 1.00

The routes to the ground state at that U, polymorph S21. Each is named for its start, which the run is free to leave. The fillings tried have the nominal charge's count of electrons, or one within an electron of it. Where none of them beat the state that the search began with, an element's lowest filling is that state's
route                          E (eV)         gap (eV)  moments (μB)
lowest of all                  -224099.41477  0.174     Yb +0.96,-0.96,-0.96,+0.96,+0.96,-0.95,-0.96,+0.96
each element's lowest filling  -224099.39359  0.144     Yb +0.96,+0.96,+0.97,+0.97,+0.97,+0.96,+0.97,+0.97
Our code's search              -224099.41477  0.174     Yb +0.96,-0.96,-0.96,+0.96,+0.96,-0.95,-0.96,+0.96
U-ramping                      not converged            none

Unlike fillings after relaxation of the cell and atoms in r²SCAN+U+D4, polymorph S21. The spin orders are calculated on filling 1
state      atoms  volume (Å³ an atom)  space group  E (eV)         gap (eV)  moments (μB)
filling 1  44     22.019               P1           -224105.42583  0.585     Yb +0.97,+0.97,+0.97,+0.97,+0.97,+0.97,+0.97,+0.97
filling 2  44     22.018               P1           -224105.42489  0.583     Yb +0.97,+0.97,+0.97,+0.97,+0.97,+0.97,+0.97,+0.97

The primitive cell to which the supercells and wavevectors below refer, and its spins, polymorph S21
a =   6.0799  -0.0119  -0.0140  (Å; length 6.080)
b =  -1.1708   5.9662  -0.0078  (Å; length 6.080)
c =  -2.9783  -2.1251  26.7296  (Å; length 26.979)
element  fractional position   moment (μB)
Yb       0.3146 0.8856 0.9036  +0.97
Yb       0.1744 0.7058 0.0961  +0.97
Yb       0.7895 0.8695 0.8597  +0.97
Yb       0.1999 0.2222 0.1413  +0.97
Yb       0.8154 0.3853 0.9036  +0.97
Yb       0.6744 0.2063 0.0966  +0.97
Yb       0.2904 0.3695 0.8597  +0.97
Yb       0.7006 0.7225 0.1414  +0.97

Collinear spin orders in r²SCAN+U, polymorph S21, with the occupation matrices held (which in tests changed such energies by up to about a third): the lowest 14 of 32, each against parallel spins in its own supercell (rows of the matrix on the primitive cell)
supercell    spins             above parallel (meV a primitive cell)  gap (eV)
110/020/001  udddduddduuuuduu  -14.007                                0.17
110/020/001  duduudduuduuduud  -13.440                                0.17
100/010/001  udduuddu          -13.117                                0.74
100/010/001  uudduudd          -13.049                                0.74
110/020/001  uudddduddduuuudu  -13.038                                0.17
101/010/002  duudduududduuddu  -12.847                                0.64
110/020/001  dduduuuduudddddd  -12.601                                0.17
100/010/001  uuuudddd          -12.597                                0.82
100/010/001  uuudduud          -12.379                                0.77
100/011/002  uududduddduduudu  -12.139                                0.64
110/020/001  udduudduduudduud  -11.515                                0.18
110/020/001  dduudduuuudduudd  -11.461                                0.18
100/011/002  udddduuddduuuddu  -11.377                                0.64
100/010/001  uuuduudd          -11.369                                0.74

The order that is called the lowest from here on, polymorph S21
udddduddduuuuduu in 110/020/001

Heisenberg fit, E = −Σ J s·s′ over pairs of unit spins within 13.5 Å, polymorph S21: 32 orders, rms energy 10.685 meV, rms miss of an order that is left out 0.942 meV
pair   distance (Å)  pairs a cell  J (meV)         error (meV)
Yb–Yb  3.26–3.27     16            -0.393          0.026
Yb–Yb  3.85–3.86     8             -0.022          0.041
Yb–Yb  4.69–4.70     8             -0.270          0.041
Yb–Yb  5.49–5.51     4             -0.032          0.050
Yb–Yb  6.08–6.08     16            -0.066          0.016
Yb–Yb  6.35–6.36     16            -0.026          0.023
Yb–Yb  6.74–6.77     8             not determined
Yb–Yb  7.23–7.41     24            not determined
Yb–Yb  7.72–7.80     32            not determined
Yb–Yb  9.03–9.20     48            not determined
Yb–Yb  9.40–9.50     20            not determined
Yb–Yb  10.00–10.16   32            not determined
Yb–Yb  10.22–10.27   32            not determined
Yb–Yb  10.59–10.60   8             not determined
Yb–Yb  10.88–10.94   12            not determined
Yb–Yb  11.57–11.58   8             not determined
Yb–Yb  11.90–12.01   40            not determined
Yb–Yb  12.16–12.24   52            not determined
Yb–Yb  12.49–12.49   16            not determined
Yb–Yb  13.10–13.15   24            not determined
Yb–Yb  13.34–13.41   32            not determined

Our DFT code, HSE06, polymorph S21, the lowest order, run in supercell 110/020/001
Crystal: 88 atoms, lattice volume = 1937.666 Å³
Magnetization: 0.0000 μB (492.0000 up, 492.0000 down)
Absolute magnetization: 16.3191 μB (∫|ρ↑−ρ↓|, with the PAW one-centre terms)
E sigma→0 (E₀):  -447743.013748 eV

Our DFT code, HSE06, polymorph S21, a rival (duduudduuduuduud in 110/020/001), run in supercell 110/020/001
Crystal: 88 atoms, lattice volume = 1937.666 Å³
Magnetization: 2.0000 μB (493.0000 up, 491.0000 down)
Absolute magnetization: 16.3237 μB (∫|ρ↑−ρ↓|, with the PAW one-centre terms)
E sigma→0 (E₀):  -447743.012885 eV


Classical Monte Carlo on the fitted couplings, without anisotropy, polymorph S21. Those that aren't determined keep the damped fit's own values. The order parameter m is the root of the spins' share in their strongest wavevector, and the other columns are the largest cell's. χ is from the net moment's mean square with nothing subtracted, so in a cell with a net moment it grows with the cell
T (K)  m, 576 spins  m, 1024 spins  m, 2304 spins  C (k_B a spin)  χ (μB/T a spin)  net moment / saturation  wavevector
0.364  0.808         0.851          0.728          1.12            0.0149           0.003                    0.333 0.667 0.5
0.483  0.777         0.766          0.705          1.16            0.0132           0.003                    0.333 0.667 0.5
0.641  0.731         0.695          0.754          1.25            0.0142           0.004                    0.333 0.667 0
0.851  0.747         0.652          0.643          1.03            0.0136           0.005                    0.333 0.667 0
1.13   0.709         0.611          0.654          1.17            0.014            0.005                    0.333 0.667 0
1.5    0.630         0.473          0.573          1.53            0.0163           0.007                    0.333 0.667 0
1.99   0.483         0.277          0.349          2.10            0.0152           0.007                    0.333 0.667 0
2.46   0.319         0.225          0.169          0.93            0.0149           0.008                    0.333 0.667 0
3.27   0.239         0.182          0.129          0.64            0.0135           0.009                    0.333 0.667 0
4.33   0.216         0.167          0.116          0.43            0.0126           0.010                    0.333 0.667 0.5

Peaks in that Monte Carlo, polymorph S21
spins  peak of m's variance (K)  maximum of smoothed C (K)  its height (k_B a spin)
576    0.52                      1.99                       1.85
1024   0.6                       1.5                        1.69
2304   1.15                      1.85                       1.94
peak of m's variance for 8 sets of couplings drawn from the fit's errors, each cooled through half as many temperatures, 576 spins (K): 0.26, 0.96, 0.26, 0.6, 0.73, 0.29, 0.3, 0.42
their standard deviation (K): 0.26
m at the lowest temperature (0.207 K), from the smallest cell to the largest: 0.805, 0.723, 0.726
the largest cell's strongest wavevector at the 25 temperatures below the peak: 0.333 0.667 0 at 18; 0.333 0.667 0.5 at 7
its highest m there: 0.877
changes of that wavevector where m > 0.7: 0.21–0.22 K, [0.333, 0.667, 0.5] to [0.333, 0.667, 0.0]; 0.29–0.32 K, [0.333, 0.667, 0.0] to [0.333, 0.667, 0.5]; 0.36–0.39 K, [0.333, 0.667, 0.5] to [0.333, 0.667, 0.0]; 0.45–0.48 K, [0.333, 0.667, 0.0] to [0.333, 0.667, 0.5]; 0.48–0.52 K, [0.333, 0.667, 0.5] to [0.333, 0.667, 0.0]

The lowest order after its own relaxation in r²SCAN+U+D4, polymorph S21. A supercell has its own k-mesh, so this energy doesn't compare with the primitive cell's
state         atoms  volume (Å³ an atom)  space group  E (eV)         gap (eV)  moments (μB)
lowest order  88     22.082               P1           -448209.96079  0.76      Yb |m| 0.96 to 0.97



Our DFT code, the run with spin–orbit coupling, polymorph S21. Fully relativistic potentials give this energy a zero of its own.
  R²SCAN+U gives a shell that isn't half full too little orbital moment, in an f shell by several times, so its orbital and total
  moments here are unreliable
Magnetization: |M| = 0.0000 μB,  M = (-0.0000, +0.0000, -0.0000) μB
E sigma→0 (E₀):  -447379.439078 eV
--- Hubbard shell moments (per corrected site; Tr N in electrons; μ in μ_B) ---
  shell 0 (Yb): Tr N=13.0134  μ_S=(+0.8651, -0.0001, +0.0001)  μ_L=(+0.5771, +0.0201, -0.0106)  μ=(+1.4422, +0.0201, -0.0105)
  shell 1 (Yb): Tr N=13.0111  μ_S=(-0.8646, -0.0008, +0.0002)  μ_L=(-0.5668, -0.0418, +0.0085)  μ=(-1.4315, -0.0425, +0.0086)
  shell 2 (Yb): Tr N=13.0100  μ_S=(-0.8695, +0.0003, -0.0005)  μ_L=(-0.5924, -0.0049, +0.0094)  μ=(-1.4619, -0.0046, +0.0089)
  shell 3 (Yb): Tr N=13.0095  μ_S=(-0.8699, +0.0010, +0.0002)  μ_L=(-0.6011, -0.0023, -0.0028)  μ=(-1.4710, -0.0013, -0.0026)
  shell 4 (Yb): Tr N=13.0102  μ_S=(-0.8683, -0.0002, -0.0002)  μ_L=(-0.5818, -0.0164, +0.0107)  μ=(-1.4501, -0.0166, +0.0105)
  (the other shells' lines are left out)



The lowest order's own cell after that relaxation, and its moments over 0.3 μB, polymorph S21
a =   4.9002   5.9430  -0.0243  (Å; length 7.703)
b =  -7.2918   6.0115  -0.0213  (Å; length 9.450)
c =  -2.9235  -2.1732  26.5903  (Å; length 26.839)
element  fractional position   moment (μB)
Yb       0.5987 0.2779 0.9025  +0.98
Yb       0.4398 0.2615 0.0957  -0.98
Yb       0.8293 0.0318 0.8608  -0.98
Yb       0.2109 0.0075 0.1409  -0.98
Yb       0.5998 0.7775 0.9043  -0.98
Yb       0.4405 0.7614 0.0975  +0.98
Yb       0.3294 0.0313 0.8608  -0.98
Yb       0.7112 0.0072 0.1409  -0.98
Yb       0.0987 0.7779 0.9025  -0.98
Yb       0.9398 0.7615 0.0957  +0.98
Yb       0.3293 0.5318 0.8608  +0.98
Yb       0.7109 0.5075 0.1409  +0.98
Yb       0.0998 0.2776 0.9043  +0.98
Yb       0.9406 0.2614 0.0975  -0.98
Yb       0.8294 0.5313 0.8608  +0.98
Yb       0.2112 0.5072 0.1410  +0.98

Starting structure, polymorph S25, from a relaxation in r²SCAN+rVV10 that didn't meet its tolerances
atoms  volume (Å³ an atom)
22     21.999

Our DFT code, linear response in r²SCAN+U, polymorph S25, in a first state, with U in = Yb 4.0 eV, cell repeated 2×2×1
Crystal: 88 atoms, lattice volume = 1935.878 Å³
The response gave no U.

Mean energy of the shell's filled levels (eV), polymorph S25, and the U at which r²SCAN+U meets HSE06: U in + (HSE06 − at U in) / (at U in + 1 − at U in)
element  measured from                      HSE06  at U in  at U in + 1  U (eV)
Yb       the mean of the filled N p levels  0.12   0.386    -0.342       4.37

Our DFT code, linear response in r²SCAN+U, polymorph S25, in the lowest state of the search below, with U in = Yb 4.37 eV, cell repeated 2×2×1
Crystal: 88 atoms, lattice volume = 1935.878 Å³
Yb (atom 15 and its equivalents): n₀ = 13.0057, χ₀ = -0.0350 eV⁻¹, χ = -0.0326 eV⁻¹, U = 2.096 eV
Yb (atom 16 and its equivalents): n₀ = 13.0146, χ₀ = -0.1613 eV⁻¹, χ = -0.0566 eV⁻¹, U = 11.472 eV
Yb (atom 17 and its equivalents): n₀ = 13.0179, χ₀ = -0.0594 eV⁻¹, χ = -0.0504 eV⁻¹, U = 2.993 eV
Yb (atom 18 and its equivalents): n₀ = 13.0514, χ₀ = -1.0135 eV⁻¹, χ = -0.1356 eV⁻¹, U = 6.499 eV

Mean energy of the shell's filled levels (eV), polymorph S25, and the U at which r²SCAN+U meets HSE06: U in + (HSE06 − at U in) / (at U in + 1 − at U in)
element  measured from                      HSE06  at U in  at U in + 1  U (eV)
Yb       the mean of the filled N p levels  0.119  0.06     -0.667       4.29

U by element, polymorph S25. The U used comes from the state before the last search, as the mean over that element's sites, and the last column is how far it moves when recalculated in that search's lowest state
element  U used (eV)  from              change (eV)
Yb       4.37         matched to HSE06  -0.08

Occupation-matrix control in r²SCAN+U, polymorph S25, Yb with 13 electrons: 11 of 11 starts converged (its two orbital bases give 11 distinct high-spin fillings), and the lowest 10 are listed.
  
start                                                                                     above lowest (eV an ion)  gap (eV)  moments (μB)
↑ x3 y3 z3 x(y2-z2) y(z2-x2) z(x2-y2) xyz, ↓ y3 z3 x(y2-z2) y(z2-x2) z(x2-y2) xyz         0.0000                    0.06      Yb |m| 0.93 to 0.98
↑ x3 y3 z3 x(y2-z2) y(z2-x2) z(x2-y2) xyz, ↓ x3 z3 x(y2-z2) y(z2-x2) z(x2-y2) xyz         0.0000                    0.06      Yb |m| 0.93 to 0.98
↑ z3 xz2 yz2 z(x2-y2) xyz x(x2-3y2) y(3x2-y2), ↓ z3 xz2 yz2 z(x2-y2) xyz y(3x2-y2)        0.0000                    0.06      Yb |m| 0.93 to 0.98
↑ z3 xz2 yz2 z(x2-y2) xyz x(x2-3y2) y(3x2-y2), ↓ z3 xz2 yz2 z(x2-y2) xyz x(x2-3y2)        0.0000                    0.06      Yb |m| 0.93 to 0.98
↑ z3 xz2 yz2 z(x2-y2) xyz x(x2-3y2) y(3x2-y2), ↓ z3 xz2 z(x2-y2) xyz x(x2-3y2) y(3x2-y2)  0.0007                    0.06      Yb |m| 0.93 to 0.98
↑ z3 xz2 yz2 z(x2-y2) xyz x(x2-3y2) y(3x2-y2), ↓ z3 yz2 z(x2-y2) xyz x(x2-3y2) y(3x2-y2)  0.0581                    0.03      Yb |m| 0.93 to 0.99
↑ x3 y3 z3 x(y2-z2) y(z2-x2) z(x2-y2) xyz, ↓ x3 y3 z3 x(y2-z2) z(x2-y2) xyz               0.0584                    0.03      Yb |m| 0.93 to 0.99
↑ x3 y3 z3 x(y2-z2) y(z2-x2) z(x2-y2) xyz, ↓ x3 y3 z3 y(z2-x2) z(x2-y2) xyz               0.0586                    0.03      Yb |m| 0.93 to 0.99
↑ x3 y3 z3 x(y2-z2) y(z2-x2) z(x2-y2) xyz, ↓ x3 y3 z3 x(y2-z2) y(z2-x2) xyz               0.0903                    0.00      Yb |m| 0.93 to 1.00
↑ x3 y3 z3 x(y2-z2) y(z2-x2) z(x2-y2) xyz, ↓ x3 y3 x(y2-z2) y(z2-x2) z(x2-y2) xyz         0.0939                    0.04      Yb |m| 0.91 to 0.97

The routes to the ground state at that U, polymorph S25. Each is named for its start, which the run is free to leave. The fillings tried have the nominal charge's count of electrons, or one within an electron of it. Where none of them beat the state that the search began with, an element's lowest filling is that state's
route                          E (eV)         gap (eV)  moments (μB)
lowest of all                  -112050.67691  0.094     Yb -0.97,+0.97,+0.96,-0.94
each element's lowest filling  -112050.67605  0.058     Yb +0.98,+0.97,+0.96,+0.93
Our code's search              -112050.67691  0.094     Yb -0.97,+0.97,+0.96,-0.94
U-ramping                      not converged            none

Unlike fillings after relaxation of the cell and atoms in r²SCAN+U+D4, polymorph S25. The spin orders are calculated on filling 1
state      atoms  volume (Å³ an atom)  space group  E (eV)         gap (eV)  moments (μB)
filling 1  22     22.229               P1           -112052.47602  0.506     Yb +0.97,+0.97,+0.97,+0.97
filling 2  22     22.177               P1           -112052.47538  0.496     Yb +0.97,+0.97,+0.97,+0.97

The primitive cell to which the supercells and wavevectors below refer, and its spins, polymorph S25
a =   3.8790  -0.0006   0.0178  (Å; length 3.879)
b =   0.0008   4.6998   0.0033  (Å; length 4.700)
c =   0.4128   2.3306  26.8284  (Å; length 26.933)
element  fractional position   moment (μB)
Yb       0.5198 0.6486 0.1411  +0.97
Yb       0.0582 0.7866 0.8623  +0.97
Yb       0.0260 0.1710 0.0966  +0.97
Yb       0.5523 0.2652 0.9049  +0.97

Collinear spin orders in r²SCAN+U, polymorph S25, with the occupation matrices held (which in tests changed such energies by up to about a third): the lowest 14 of 41, each against parallel spins in its own supercell (rows of the matrix on the primitive cell)
supercell    spins         above parallel (meV a primitive cell)  gap (eV)
100/011/002  uududdud      -4.637                                 0.21
100/011/002  udddduuu      -4.625                                 0.21
100/011/002  ududdudu      -4.608                                 0.21
100/011/002  udduduud      -4.575                                 0.21
100/011/002  uuuudddd      -4.565                                 0.21
100/011/002  uudddduu      -4.558                                 0.21
100/011/002  uuuddddu      -4.543                                 0.21
100/011/002  uduududd      -4.501                                 0.21
100/011/003  uuuuuudddddu  -4.391                                 0.20
101/011/002  uuuudddd      -4.378                                 0.22
101/011/002  uuuddddu      -4.357                                 0.22
100/011/003  uududuududuu  -4.343                                 0.20
100/011/003  uuududdddduu  -4.333                                 0.20
101/011/003  uduuuddududd  -4.304                                 0.43

The order that is called the lowest from here on, polymorph S25
uududdud in 100/011/002

Orders of polymorph S25 that are left out of that ranking and of the fit
supercell    spins     above parallel (meV a primitive cell)  why
100/010/001  uudu      -3.150                                 It lies far off the others' fit, as when an f shell's orbitals turn.
100/010/001  uddd      -3.110                                 It lies far off the others' fit, as when an f shell's orbitals turn.
100/010/001  uuud      -1.096                                 It lies far off the others' fit, as when an f shell's orbitals turn.
100/010/001  uduu      -1.035                                 It lies far off the others' fit, as when an f shell's orbitals turn.
101/011/002  udududdd  -2.551                                 It lies far off the others' fit, as when an f shell's orbitals turn.
warning: These orders are sound, and no f shell turned. They lie off the fit because it pools unlike pairs of nearly equal length, so its couplings and the Monte Carlo on them are unreliable.







The lowest order after its own relaxation in r²SCAN+U+D4, polymorph S25. A supercell has its own k-mesh, so this energy doesn't compare with the primitive cell's
state         atoms  volume (Å³ an atom)  space group  E (eV)         gap (eV)  moments (μB)
lowest order  44     22.246               P1           -224104.80772  0.374     Yb +0.97,+0.97,-0.96,+0.97,-0.97,-0.97,+0.96,-0.97



Our DFT code, the run with spin–orbit coupling, polymorph S25. Fully relativistic potentials give this energy a zero of its own.
  R²SCAN+U gives a shell that isn't half full too little orbital moment, in an f shell by several times, so its orbital and total
  moments here are unreliable
Magnetization: |M| = 0.0000 μB,  M = (+0.0000, -0.0000, +0.0000) μB
E sigma→0 (E₀):  -223689.524937 eV
--- Hubbard shell moments (per corrected site; Tr N in electrons; μ in μ_B) ---
  shell 0 (Yb): Tr N=13.0051  μ_S=(+0.8723, +0.0000, +0.0000)  μ_L=(+0.5821, +0.0006, +0.0000)  μ=(+1.4543, +0.0007, +0.0001)
  shell 1 (Yb): Tr N=13.0066  μ_S=(+0.8727, +0.0000, +0.0000)  μ_L=(+0.5929, +0.0001, -0.0001)  μ=(+1.4656, +0.0001, -0.0001)
  shell 2 (Yb): Tr N=13.0108  μ_S=(-0.8694, +0.0000, +0.0000)  μ_L=(-0.6217, +0.0000, +0.0001)  μ=(-1.4911, +0.0000, +0.0001)
  shell 3 (Yb): Tr N=13.0082  μ_S=(+0.8718, -0.0001, -0.0002)  μ_L=(+0.6041, -0.0012, -0.0005)  μ=(+1.4759, -0.0013, -0.0007)
  shell 4 (Yb): Tr N=13.0051  μ_S=(-0.8723, -0.0000, -0.0000)  μ_L=(-0.5821, -0.0006, -0.0000)  μ=(-1.4543, -0.0007, -0.0001)
  (the other shells' lines are left out)

Our DFT code, high-frequency dielectric tensor by linear response in HSE06, polymorph S25, and the hybrid's share of exact exchange
  6.561   -0.001    0.025
 -0.000    7.778    0.003
  0.024    0.003    2.819
3 / trace = 3 / 17.158 = 0.175
Our DFT code warned that the k-mesh looks too coarse for this response.


The lowest order's own cell after that relaxation, and its moments over 0.3 μB, polymorph S25
a =  -3.8848   0.0008  -0.0121  (Å; length 3.885)
b =   0.0011   9.3673   0.0015  (Å; length 9.367)
c =  -0.3732   2.3755 -26.8499  (Å; length 26.957)
element  fractional position   moment (μB)
Yb       0.4818 0.3939 0.8595  +0.98
Yb       0.9445 0.8230 0.1371  +0.98
Yb       0.9765 0.1329 0.9032  -0.98
Yb       0.4495 0.5837 0.0950  +0.98
Yb       0.4818 0.8939 0.8595  -0.98
Yb       0.9445 0.3231 0.1371  -0.98
Yb       0.9765 0.6329 0.9032  +0.98
Yb       0.4495 0.0837 0.0950  -0.98
